# Thermal expansion and heat capacity: KAsPo3, polymorph S7

The nominal charges in KAsPo3 are K +1, As +5 and Po -2.

The potential here is PET-MAD (pet-mad-s v1.6.0), an open one that learned r²SCAN and covers these elements. It has no spin–orbit coupling, and no bar covers that. Po is given a mass of 208.98, and the heat and damage of radioactive decay are left out.

## Polymorph S7

The structure (P1, 10 atoms) was taken from DFT and relaxed again in PET-MAD, since phonons need a structure at rest in the forces that are used. Its volume went from 37.519 to 39.330 Å³ per atom, a change of 4.8%, and the furthest that an atom moved within the cell was 0.173 Å. The conventional cell is then a = 6.504, b = 7.148 and c = 9.783 Å, with α = 99.9°, β = 102.5° and γ = 112.5°.

The force constants come from moving each of the 10 atoms of the primitive cell by ±0.02 Å along three axes, in a supercell of 120 atoms whose shortest repeat is 18.0 Å. On a mesh of 14×12×8 wave vectors, which avoids Γ, the frequencies reach 6.79 THz and average 2.32 THz. As interpolated, the lowest is imaginary, at 0.46i THz, and the 0.48% of the modes that are imaginary or under 0.1 THz are left out of every sum.

The softest interpolated modes were calculated again in supercells that hold their wave vectors, which are given in the conventional cell's reciprocal axes.

| q | Atoms in the supercell | Lowest mode as interpolated (THz) | Calculated directly (THz) |
| --- | --- | --- | --- |
| (1/2, 0, 0) | 20 | 0.47i | 0.14 |

The harmonic modes give the following.

| T (K) | Heat capacity at a fixed cell (J/(K mol of atoms)) | Vibrational entropy (J/(K mol of atoms)) |
| --- | --- | --- |
| 50 | 16.83 | 15.24 |
| 100 | 21.83 | 28.82 |
| 150 | 23.34 | 38.01 |
| 200 | 23.96 | 44.82 |
| 250 | 24.26 | 50.20 |
| 300 | 24.43 | 54.64 |
| 350 | 24.53 | 58.41 |
| 400 | 24.60 | 61.69 |
| 450 | 24.64 | 64.59 |
| 500 | 24.68 | 67.19 |
| 600 | 24.72 | 71.70 |
| 700 | 24.75 | 75.51 |
| 800 | 24.77 | 78.82 |
| 900 | 24.78 | 81.73 |
| 1000 | 24.79 | 84.34 |

As a test, six supercells were drawn from the harmonic phonons' own distribution of displacements, with zero-point motion. This is the rms force that the harmonic constants miss in them, as a share of the whole, at the first of 100, 300 and 600 K where it passes 40%. A large share need not shift an element's mean frequency much.

| T (K) | All atoms of S7 | K | As | Po |
| --- | --- | --- | --- | --- |
| 300 | 41% | 42% | 26% | 47% |

Polymorph S7's thermal expansion couldn't be calculated. To first order, warming to 300 K would strain it by −0.1% in the mean and 6.0% along one direction, and that theory is used only up to 1.7% and 3%. On the 14×12×8 mesh that gives the expansion, which can miss softer modes between its points, its lowest interpolated branch reaches 0.46i THz, and so soft a branch can make the strains from warming far too large. With the force constants interpolated between the supercell's own wave vectors, S7 has imaginary modes down to 0.47i THz, which are left out of any sum that meets them. At q = (1/2, 0, 0) in the conventional cell's reciprocal axes, interpolation gives 0.47i THz, and a supercell that holds that wave vector gives 0.14 THz. So that mode is an artefact of the interpolation. False softness tends to overstate the atoms' thermal motion, and makes other values that hang on the lowest modes less sure. In S7 41% of the rms force at 300 K isn't harmonic, so its values at that temperature and above are rough. No separate long-range electric term is added to the phonons, so the splitting of longitudinal from transverse optical modes is missing at Γ and rough near it. Values above room temperature assume that the phase survives. The electrons' heat capacity is left out.
